# Powder patterns and thermal motion: MnAsTe4F, polymorph S15

DFT here is VASP in r²SCAN+rVV10.

The nominal charges in MnAsTe4F are Mn +4, As +5, Te -2 and F -1.

Conventional cell of polymorph S15 at 300 K, from DFT's static cell and the learned potential's expansion by zero-point and thermal motion together
| Space group | a (Å) | b | c | α (°) | β | γ |
| --- | --- | --- | --- | --- | --- | --- |
| P1 | 4.164 | 8.000 | 11.767 | 87.8 | 81.5 | 76.7 |

Its highest X-ray peaks from 2θ = 3.1° to 70°, simulated for a wavelength of 1.5406 Å and lines 0.12° wide, each given by the reflection that adds the most at its top, and how far the learned potential's own cell would shift that
| h k l | d (Å) | 2θ (°) | Peak's height (highest = 100) | Shift in 2θ (°) |
| --- | --- | --- | --- | --- |
| 1 −1 0 | 3.277 | 27.19 | 43 | −0.11 |
| 1 2 0 | 3.176 | 28.07 | 36 | 0.42 |
| 1 2 1 | 3.159 | 28.23 | 40 | 0.52 |
| −1 1 1 | 3.064 | 29.12 | 32 | −0.04 |
| 0 0 4 | 2.910 | 30.70 | 100 | 0.22 |
| 0 3 0 | 2.596 | 34.53 | 34 | 0.15 |

Mean square displacements in S15 at 300 K, in the learned potential (Å²)
| F | Mn | As | Te |
| --- | --- | --- | --- |
| 0.0177 | 0.0164 | 0.0194 | 0.0164 |

Limits and warnings
Texture, absorption, anomalous scattering and diffuse scattering are left out.
The neutron pattern is the nuclei's alone, with no magnetic lines.
In S15 44% of the rms force at 600 K isn't harmonic, so its values at that temperature and above are rough.
No separate long-range electric term is added to the phonons, so the splitting of longitudinal from transverse optical modes is missing at Γ and rough near it.
Fluorescence from Mn would raise the background at this wavelength (copper Kα₁).
